# Inelastic neutron scattering: Hg2Ge3Ru3Pb4F44, polymorph S349

The nominal charges in Hg2Ge3Ru3Pb4F44 are Hg +2, Ge +4, Ru +4, Pb +4 and F -1.

Inelastic neutron scattering of polymorph S349: peaks of a powder's coherent one-phonon spectrum at 20 K, from the learned potential's phonons, averaged over Q from 2 to 10 1/Å
A peak is a bin, 1.31 meV wide, that stands over three combined standard errors above the dip between it and any higher one. The search starts after the first bin that lies wholly above 0.1 THz, and at most the ten highest are listed.
| Energy (meV) | THz | S (fm² per meV and atom) | Standard error of S over ten batches of directions |
| --- | --- | --- | --- |
| 3.3 | 0.79 | 0.4064 | ±0.0057 |
| 16.4 | 3.97 | 0.1254 | ±0.0011 |
| 25.6 | 6.19 | 0.0722 | ±0.0007 |
| 29.5 | 7.14 | 0.0658 | ±0.0009 |
| 33.5 | 8.09 | 0.0599 | ±0.0005 |
| 36.1 | 8.72 | 0.0465 | ±0.0003 |
| 40.0 | 9.68 | 0.0326 | ±0.0002 |
| 44.0 | 10.63 | 0.0308 | ±0.0005 |
| 46.6 | 11.26 | 0.0202 | ±0.0005 |
| 79.4 | 19.19 | 0.0176 | ±0.0003 |

Limits and warnings
The bars cover the sampling alone. Incoherent scattering, absorption, scattering by several phonons and the modes' widths are left out, as is which Q and E an instrument can reach.
With the force constants interpolated between the supercell's own wave vectors, S349 has imaginary modes down to 0.06i THz, which are left out of any sum that meets them. At q = (−1/17, 1/17, 2/17) in the conventional cell's reciprocal axes, interpolation gives 0.06i THz, and a supercell that holds that wave vector gives 0.18 THz. So that mode is an artefact of the interpolation.
In S349 57% of the rms force at 600 K isn't harmonic, so its values at that temperature and above are rough.
For Hg in S349 47% of the rms force isn't harmonic at 300 K, so that element's motion is rough from there.
No separate long-range electric term is added to the phonons, so the splitting of longitudinal from transverse optical modes is missing at Γ and rough near it.
Neutrons are strongly absorbed by natural Hg, and that absorption is left out.
The potential has no spins, and magnetic scattering is left out.

Wall time and hardware
The phonons, the pair distributions and the neutron spectra together, in the learned potential, for S349 (56 atoms in the cell): 104 s on one H100 and 20 CPU cores, both shared with up to five other calculations.
